# Optical properties: ZrTa2In3F23, polymorph F3

The nominal charges in ZrTa2In3F23 are Zr +4, Ta +5, In +3 and F -1.

Optical properties of ZrTa2In3F23 in polymorph F3
Structure: F3-1 (P1), 58 atoms, standing for 100% of the weight at 300 K
That share includes any other orderings that were assigned to it
Method: independent electrons in r²SCAN+rVV10, shifted by 1.49 eV to HSE06's gap
Left out: excitons, local fields (not in the ±; a field response has them), transitions that need a phonon, spin–orbit coupling in the spectrum, bands over 29 eV up
Not converged: absorption just above the edge, and so its onset


VASP, diagonal of the static dielectric tensor before the shift (principal values and birefringence use the whole tensor)
     E(ev)        X           Y           Z
    0.000000    2.249449    2.257960    2.228809

VASP, HSE06's levels at the band edges (eV)
 k-point     5 :       0.4000    0.0000    0.0000
  band No.  band energies     occupation
    237      -2.7989      2.00000
    238      -2.7311      2.00000
    239       4.8128      0.00000
    240       4.9282      0.00000
 k-point     1 :       0.0000    0.0000    0.0000
  band No.  band energies     occupation
    237      -2.7922      2.00000
    238      -2.7480      2.00000
    239       4.3178      0.00000
    240       4.8766      0.00000

Direct transitions in r²SCAN+rVV10, with oscillator strengths f along x, y, z
lowest: 5.577 eV at Γ, (F p 98%) → (In s 65%, F p 15% and F s 11%), f = 0.0004, 0.0003, 0.0006
lowest with f ≥ 0.05: 5.972 eV at Γ, (F p 97%) → (In s 65%, F p 15% and F s 11%), f = 0.0013, 0.0064, 0.0673

First and highest prominent peaks of the mean ε₂ below 17 eV
9.54 eV: 3.02, F p → Ta d 49% and F p → F p 18%
14.02 eV: 1.93, F p → Ta d 32% and F p → F p 22%

Colour of daylight after 10 µm (CIELAB)
after the shift: L* 100, a* 0, b* 0
with no shift: L* 100, a* 0, b* 0

Values (± is the change between k-meshes, and at least the last digit)
Gap in r²SCAN+rVV10 (eV): 5.55
Gap in HSE06 (eV): 7.05 ± 0.01
Least direct gap after the shift (eV): 7.07 ± 0.01
Mean electronic permittivity after the shift: 2.11 ± 0.01
Most that the missing bands could add to it, by the sum rule: 0.54
Mean permittivity with no shift: 2.25
Mean index at 589 nm: 1.463 ± 0.001
Birefringence at 589 nm without local fields: 0.014 ± 0.001
Abbe number: 62 ± 1
Energy at which absorption first reaches 1 per µm (eV): 7.52 ± 0.07
Absorption 0.5 eV above the least direct gap (1/µm): 1.4 ± 0.4
Exciton's radius in the hydrogen model (Å): 1.0 (under the model's least radius, 8; binding: no value)



Wall time and hardware
Rough PBE steps, only to start the orbitals (for the spectrum), in VASP at 600 eV, 58 atoms of F3-1 (P1), 4 k-points, 292 bands: 333 s on 16 CPU cores (AMD EPYC)
r²SCAN+rVV10, self-consistent (for the spectrum), in VASP at 600 eV, 58 atoms of F3-1 (P1), 4 k-points, 292 bands: 414 s on 16 CPU cores (AMD EPYC)
r²SCAN+rVV10, dielectric function at the held density (for the spectrum), in VASP at 600 eV, 58 atoms of F3-1 (P1), 4 k-points, 480 bands: 309 s on 16 CPU cores (AMD EPYC)
r²SCAN+rVV10, dielectric function at the held density (for the spectrum), in VASP at 600 eV, 58 atoms of F3-1 (P1), 14 k-points, 480 bands: 1012 s on 16 CPU cores (AMD EPYC)
r²SCAN+rVV10, dipoles at single k-points at the held density (for the spectrum), in VASP at 600 eV, 58 atoms of F3-1 (P1), 2 k-points, 304 bands: 248 s on 16 CPU cores (AMD EPYC)
Rough PBE steps, only to start the orbitals (for HSE06's gap), in VASP at 500 eV, 58 atoms of F3-1 (P1), 4 k-points, 292 bands: 304 s on 16 CPU cores (AMD EPYC)
r²SCAN, self-consistent (for HSE06's gap), in VASP at 500 eV, 58 atoms of F3-1 (P1), 4 k-points, 292 bands: 363 s on 16 CPU cores (AMD EPYC)
r²SCAN, continued with the band edges' points (for HSE06's gap), in VASP at 500 eV, 58 atoms of F3-1 (P1), 5 k-points, 292 bands: 353 s on 16 CPU cores (AMD EPYC)
HSE06, self-consistent from converged r²SCAN orbitals (for HSE06's gap), in VASP at 500 eV, 58 atoms of F3-1 (P1), 5 k-points, 272 bands: 8240 s on 16 CPU cores (AMD EPYC)
Rough PBE steps, only to start the orbitals (for the error bar of HSE06's gap), in VASP at 500 eV, 58 atoms of F3-1 (P1), 2 k-points, 292 bands: 108 s on 16 CPU cores (AMD EPYC)
r²SCAN, self-consistent (for the error bar of HSE06's gap), in VASP at 500 eV, 58 atoms of F3-1 (P1), 2 k-points, 292 bands: 109 s on 16 CPU cores (AMD EPYC)
r²SCAN, continued with the band edges' points (for the error bar of HSE06's gap), in VASP at 500 eV, 58 atoms of F3-1 (P1), 3 k-points, 292 bands: 172 s on 16 CPU cores (AMD EPYC)
HSE06, self-consistent from converged r²SCAN orbitals (for the error bar of HSE06's gap), in VASP at 500 eV, 58 atoms of F3-1 (P1), 3 k-points, 272 bands: 1690 s on 16 CPU cores (AMD EPYC)

Further known sources of error: the limited number of empty bands.
